# Excerpts of the DFT runs: CsNa5O3

Calculated with VASP (r²SCAN+rVV10).

The nominal charges in CsNa5O3 are Cs +1, Na +1 and O -2.

VASP, the last line of OSZICAR for every state that had DFT:
polymorph S1, state S1, 18 atoms: 1 F= -.14455781E+03 E0= -.14455781E+03  d E =-.605520E-11
    E0 / atoms = -144.55781 / 18 = -8.03099 eV
polymorph S18, state S18, 18 atoms: 1 F= -.14445776E+03 E0= -.14445776E+03  d E =-.275943E-11
    E0 / atoms = -144.45776 / 18 = -8.02543 eV
polymorph S5, state S5, 18 atoms: 1 F= -.14445237E+03 E0= -.14445237E+03  d E =-.236853E-14
    E0 / atoms = -144.45237 / 18 = -8.02513 eV
polymorph S5, state S13, 18 atoms: 1 F= -.14445201E+03 E0= -.14445201E+03  d E =-.936235E-16
    E0 / atoms = -144.45201 / 18 = -8.02511 eV
polymorph S5, state S6, 18 atoms: 1 F= -.14445116E+03 E0= -.14445116E+03  d E =-.192845E-14
    E0 / atoms = -144.45116 / 18 = -8.02506 eV
polymorph S3, state S2, 18 atoms: 1 F= -.14444901E+03 E0= -.14444901E+03  d E =-.129214E-25
    E0 / atoms = -144.44901 / 18 = -8.02494 eV
polymorph S3, state S3, 18 atoms: 1 F= -.14444836E+03 E0= -.14444836E+03  d E =-.506707E-28
    E0 / atoms = -144.44836 / 18 = -8.02491 eV
polymorph S30, state S30, 54 atoms: 1 F= -.43295475E+03 E0= -.43295475E+03  d E =-.226442E-22
    E0 / atoms = -432.95475 / 54 = -8.01768 eV
polymorph S31, state S31, 54 atoms: 1 F= -.43294139E+03 E0= -.43294139E+03  d E =-.201574E-17
    E0 / atoms = -432.94139 / 54 = -8.01743 eV
polymorph S98, state S98, 36 atoms: 1 F= -.28815944E+03 E0= -.28815944E+03  d E =-.606302E-15
    E0 / atoms = -288.15944 / 36 = -8.00443 eV

VASP's OSZICAR for state S1:
       N       E                     dE             d eps       ncg     rms          rms(c)
DAV:   1    -0.144625320489E+03   -0.14463E+03   -0.35690E+00  4280   0.160E+01    0.362E+00
DAV:   2    -0.144581580250E+03    0.43740E-01   -0.48192E-01  4320   0.552E+00    0.246E+00
DAV:   3    -0.144563070461E+03    0.18510E-01   -0.61745E-02  5088   0.206E+00    0.706E-01
DAV:   4    -0.144558759054E+03    0.43114E-02   -0.96942E-03  5096   0.682E-01    0.427E-01
DAV:   5    -0.144558957565E+03   -0.19851E-03   -0.23936E-03  4272   0.315E-01    0.389E-01
DAV:   6    -0.144558899000E+03    0.58565E-04   -0.77444E-05  4856   0.735E-02    0.342E-01
DAV:   7    -0.144557704377E+03    0.11946E-02   -0.76151E-04  5120   0.740E-01    0.205E-01
DAV:   8    -0.144557814365E+03   -0.10999E-03   -0.42568E-04  4400   0.142E-01    0.989E-02
DAV:   9    -0.144557812302E+03    0.20632E-05   -0.30542E-05  4376   0.348E-02
   1 F= -.14455781E+03 E0= -.14455781E+03  d E =-.605520E-11

VASP's OUTCAR for state S1, positions and forces, with the atoms in the order O O O O O O Na Na Na Na Na Na Na Na Na Na Cs Cs:
 POSITION                                       TOTAL-FORCE (eV/Angst)
 -----------------------------------------------------------------------------------
      0.00000      1.93840     17.61930         0.000000      0.000000     -0.002182
      1.93840      0.00000      1.36463        -0.000000     -0.000000      0.002182
      0.00000      1.93840     12.20897        -0.000000      0.000000      0.014963
      1.93840      0.00000     14.88776        -0.000000      0.000000     -0.007911
      0.00000      1.93840      4.09617         0.000000     -0.000000      0.007911
      1.93840      0.00000      6.77496         0.000000     -0.000000     -0.014963
      1.93840      1.93840     16.25396         0.000000      0.000000      0.005020
      0.00000      0.00000      2.72997        -0.000000     -0.000000     -0.005020
      1.93840      1.93840      0.00000         0.000000     -0.000000     -0.000000
      0.00000      0.00000      0.00000        -0.000000      0.000000     -0.000000
      0.00000      0.00000     16.25396        -0.000000     -0.000000      0.005020
      1.93840      1.93840     13.54242         0.000000      0.000000      0.003973
      0.00000      0.00000     13.54242         0.000000     -0.000000      0.003973
      1.93840      1.93840      2.72997        -0.000000      0.000000     -0.005020
      1.93840      1.93840      5.44151        -0.000000     -0.000000     -0.003973
      0.00000      0.00000      5.44151         0.000000     -0.000000     -0.003973
      1.93840      0.00000     10.89108        -0.000000     -0.000000      0.019503
      0.00000      1.93840      8.09285        -0.000000     -0.000000     -0.019503
 -----------------------------------------------------------------------------------
    total drift:                                0.000000      0.000000      0.000000
